# Phonons of F1-1 in DFT: SrMnAg2I8

Calculated with VASP (r²SCAN+rVV10) and phonopy.

## The displacements

| Run | Atom | Displacement (Å) | Energy above the undisplaced cell (meV) | Restoring force over displacement (eV/Å²) | Electronic steps |
| --- | --- | --- | --- | --- | --- |
| 1 | Mn 1 | 0.0000 −0.0200 0.0000 | 0.56 | 3.267 | 35 |
| 2 | Mn 1 | −0.0200 0.0000 −0.0000 | 0.37 | 2.284 | 34 |
| 3 | Mn 1 | 0.0031 0.0000 −0.0198 | 0.85 | 3.621 | 34 |
| 4 | Sr 5 | 0.0000 −0.0200 0.0000 | 0.87 | 4.487 | 33 |
| 5 | Sr 5 | −0.0200 0.0000 −0.0000 | 0.42 | 2.979 | 33 |
| 6 | Sr 5 | 0.0031 0.0000 −0.0198 | 0.50 | 2.710 | 36 |
| 7 | Ag 9 | 0.0000 −0.0200 0.0000 | 0.42 | 1.959 | 41 |
| 8 | Ag 9 | −0.0200 0.0000 −0.0000 | 0.39 | 2.253 | 34 |
| 9 | Ag 9 | 0.0031 0.0000 −0.0198 | 0.67 | 2.180 | 54 |
| 10 | Ag 13 | 0.0000 −0.0200 0.0000 | 0.44 | 2.239 | 33 |
| 11 | Ag 13 | −0.0200 0.0000 −0.0000 | 0.66 | 3.056 | 32 |
| 12 | Ag 13 | 0.0031 0.0000 −0.0198 | 0.41 | 3.063 | 34 |
| 13 | I 17 | 0.0000 −0.0200 0.0000 | 0.91 | 4.870 | 37 |
| 14 | I 17 | −0.0200 0.0000 −0.0000 | 0.17 | 2.515 | 35 |
| 15 | I 17 | 0.0031 0.0000 −0.0198 | 0.30 | 3.066 | 34 |
| 16 | I 19 | 0.0000 −0.0200 0.0000 | 0.48 | 2.549 | 37 |
| 17 | I 19 | −0.0200 0.0000 −0.0000 | 0.73 | 3.821 | 37 |
| 18 | I 19 | 0.0031 0.0000 −0.0198 | 0.66 | 3.149 | 39 |
| 19 | I 21 | 0.0000 −0.0200 0.0000 | 0.16 | 2.568 | 35 |
| 20 | I 21 | −0.0200 0.0000 −0.0000 | 0.18 | 1.528 | 37 |
| 21 | I 21 | 0.0031 0.0000 −0.0198 | 1.45 | 5.452 | 33 |
| 22 | I 25 | 0.0000 −0.0200 0.0000 | 0.46 | 2.408 | 37 |
| 23 | I 25 | −0.0200 0.0000 −0.0000 | 0.40 | 2.358 | 33 |
| 24 | I 25 | 0.0031 0.0000 −0.0198 | 0.90 | 4.255 | 34 |
| 25 | I 27 | 0.0000 −0.0200 0.0000 | 0.49 | 2.585 | 38 |
| 26 | I 27 | −0.0200 0.0000 −0.0000 | 0.79 | 4.332 | 36 |
| 27 | I 27 | 0.0031 0.0000 −0.0198 | 0.86 | 4.300 | 36 |
| 28 | I 29 | 0.0000 −0.0200 0.0000 | 0.69 | 2.411 | 34 |
| 29 | I 29 | −0.0200 0.0000 −0.0000 | 0.85 | 4.305 | 31 |
| 30 | I 29 | 0.0031 0.0000 −0.0198 | 0.72 | 4.756 | 29 |
| 31 | I 33 | 0.0000 −0.0200 0.0000 | 0.46 | 2.539 | 33 |
| 32 | I 33 | −0.0200 0.0000 −0.0000 | 0.74 | 3.671 | 35 |
| 33 | I 33 | 0.0031 0.0000 −0.0198 | 0.55 | 3.591 | 34 |
| 34 | I 39 | 0.0000 −0.0200 0.0000 | 0.61 | 3.072 | 44 |
| 35 | I 39 | −0.0200 0.0000 −0.0000 | 0.38 | 1.457 | 29 |
| 36 | I 39 | 0.0031 0.0000 −0.0198 | 0.47 | 4.375 | 35 |
| 37 | Mn 1 | 0.0000 0.0200 0.0000 | 0.48 | 2.135 | 33 |
| 38 | Mn 1 | 0.0200 0.0000 0.0000 | 0.54 | 2.712 | 36 |
| 39 | Mn 1 | −0.0031 0.0000 0.0198 | 0.77 | 4.357 | 33 |
| 40 | Sr 5 | 0.0000 0.0200 0.0000 | 0.88 | 4.486 | 37 |
| 41 | Sr 5 | 0.0200 0.0000 0.0000 | 0.75 | 3.061 | 5 |
| 42 | Sr 5 | −0.0031 0.0000 0.0198 | 0.54 | 2.687 | 34 |
| 43 | Ag 9 | 0.0000 0.0200 0.0000 | 0.32 | 1.902 | 37 |
| 44 | Ag 9 | 0.0200 0.0000 0.0000 | 0.49 | 2.357 | 33 |
| 45 | Ag 9 | −0.0031 0.0000 0.0198 | 0.14 | 2.179 | 32 |
| 46 | Ag 13 | 0.0000 0.0200 0.0000 | 0.40 | 2.246 | 38 |
| 47 | Ag 13 | 0.0200 0.0000 0.0000 | 0.52 | 3.083 | 32 |
| 48 | Ag 13 | −0.0031 0.0000 0.0198 | 0.80 | 3.181 | 34 |
| 49 | I 17 | 0.0000 0.0200 0.0000 | 1.00 | 4.910 | 34 |
| 50 | I 17 | 0.0200 0.0000 0.0000 | 0.80 | 2.618 | 33 |
| 51 | I 17 | −0.0031 0.0000 0.0198 | 0.87 | 3.068 | 31 |
| 52 | I 19 | 0.0000 0.0200 0.0000 | 0.49 | 2.554 | 33 |
| 53 | I 19 | 0.0200 0.0000 0.0000 | 0.71 | 3.667 | 33 |
| 54 | I 19 | −0.0031 0.0000 0.0198 | 0.55 | 3.140 | 35 |
| 55 | I 21 | 0.0000 0.0200 0.0000 | 0.82 | 2.596 | 34 |
| 56 | I 21 | 0.0200 0.0000 0.0000 | 0.38 | 1.507 | 47 |
| 57 | I 21 | −0.0031 0.0000 0.0198 | 0.63 | 5.173 | 33 |
| 58 | I 25 | 0.0000 0.0200 0.0000 | 0.47 | 2.406 | 33 |
| 59 | I 25 | 0.0200 0.0000 0.0000 | 0.46 | 2.333 | 29 |
| 60 | I 25 | −0.0031 0.0000 0.0198 | 0.77 | 4.301 | 42 |
| 61 | I 27 | 0.0000 0.0200 0.0000 | 0.49 | 2.590 | 33 |
| 62 | I 27 | 0.0200 0.0000 0.0000 | 0.88 | 4.354 | 49 |
| 63 | I 27 | −0.0031 0.0000 0.0198 | 0.77 | 4.141 | 33 |
| 64 | I 29 | 0.0000 0.0200 0.0000 | 0.22 | 2.416 | 34 |
| 65 | I 29 | 0.0200 0.0000 0.0000 | 0.77 | 4.136 | 31 |
| 66 | I 29 | −0.0031 0.0000 0.0198 | 1.20 | 5.034 | 34 |
| 67 | I 33 | 0.0000 0.0200 0.0000 | 0.47 | 2.542 | 31 |
| 68 | I 33 | 0.0200 0.0000 0.0000 | 0.69 | 3.714 | 35 |
| 69 | I 33 | −0.0031 0.0000 0.0198 | 0.85 | 3.708 | 34 |
| 70 | I 39 | 0.0000 0.0200 0.0000 | 0.57 | 3.095 | 36 |
| 71 | I 39 | 0.0200 0.0000 0.0000 | 0.16 | 1.442 | 31 |
| 72 | I 39 | −0.0031 0.0000 0.0198 | 1.19 | 4.190 | 33 |

## The run that the report quotes

```
DAV:  27    -0.110766653050E+04    0.23380E-03   -0.12611E-03  7995   0.557E-01    0.602E-02
DAV:  28    -0.110766661410E+04   -0.83601E-04   -0.77441E-04  7755   0.653E-02    0.422E-02
DAV:  29    -0.110766661861E+04   -0.45095E-05   -0.52047E-05  8520   0.291E-02    0.529E-02
DAV:  30    -0.110766661163E+04    0.69819E-05   -0.21024E-06  4110   0.336E-02    0.481E-02
DAV:  31    -0.110766661443E+04   -0.28063E-05   -0.10575E-05  6135   0.235E-02    0.501E-02
DAV:  32    -0.110766660051E+04    0.13918E-04   -0.73019E-06  5235   0.279E-02    0.338E-02
DAV:  33    -0.110766659949E+04    0.10235E-05   -0.14191E-05  5925   0.305E-02
   1 F= -.11076666E+04 E0= -.11076666E+04  d E =-.123052E-24  mag=    20.0000
```

```
  FREE ENERGIE OF THE ION-ELECTRON SYSTEM (eV)
  ---------------------------------------------------
  free  energy   TOTEN  =     -1107.66659949 eV

  energy  without entropy=    -1107.66659949  energy(sigma->0) =    -1107.66659949
 POSITION                                       TOTAL-FORCE (eV/Angst)
 -----------------------------------------------------------------------------------
     -9.14543     -3.67876    -10.59779        -0.002188     -0.001149      0.006696
     -9.14543     -8.10566    -10.59779        -0.002735     -0.003162      0.005917
      0.93932     -1.46531     -7.12405         0.002512     -0.003353     -0.004597
      0.93932     -5.89221     -7.12405         0.002408     -0.002719     -0.004269
     -8.59233     -1.44357    -15.17525        -0.008732      0.000894     -0.002773
     -8.59233     -5.87047    -15.17525        -0.008900     -0.000206     -0.003210
      0.38623     -3.65702     -2.54658         0.007948      0.000286      0.001498
      0.38623     -8.08392     -2.54658         0.007692      0.000348      0.001745
     -1.72609     -3.99297    -17.39077        -0.002178      0.002505      0.012098
     -1.72609     -8.41987    -17.39077        -0.001730      0.003158      0.013532
     -6.48002     -1.77952     -0.33106         0.002064      0.001829     -0.012657
     -6.48002     -6.20642     -0.33106         0.001923      0.003959     -0.012587
     -5.47443     -1.51942    -13.21522         0.003902      0.001991     -0.008932
     -5.47443     -5.94631    -13.21522        -0.000924     -0.001011     -0.011697
     -2.73167     -3.73287     -4.50661        -0.005187      0.001921      0.008494
     -2.73167     -8.15976     -4.50661        -0.003828      0.001167      0.008477
     -2.13017     -1.43350     -2.79162        -0.015349     -0.001469     -0.016580
     -2.13017     -5.86040     -2.79162        -0.015497     -0.001919     -0.016694
      1.13876     -3.66301    -17.27941         0.000860      0.000633      0.002881
      1.13876     -8.08991    -17.27941         0.001312      0.000204      0.002685
     -3.69891     -3.71524    -10.09094        -0.032409      0.016326      0.125761
     -3.70204     -8.14213    -10.07118        -0.006199     -0.015053      0.022560
     -9.34486     -1.44957     -0.44242         0.000294      0.000666     -0.001972
     -9.34486     -5.87646     -0.44242        -0.000606      0.000408     -0.002063
      0.85018     -3.65474    -13.23465        -0.004020      0.000273      0.001534
      0.85018     -8.08164    -13.23465        -0.003574      0.000405      0.001554
     -7.28029     -1.46189    -11.11133        -0.001550      0.000921      0.000571
     -7.28029     -5.88879    -11.11133         0.000620      0.001088      0.000124
     -2.97445     -0.52121    -12.47959         0.003366      0.016633     -0.015946
     -2.97445     -4.94811    -12.47959         0.029212     -0.023250     -0.091662
     -6.07593     -3.64695    -14.93022         0.016944     -0.002259      0.017762
     -6.07593     -8.07385    -14.93022         0.015866     -0.001683      0.016751
      0.02290     -1.46969     -9.85283        -0.000954      0.000364     -0.009708
      0.02290     -5.89659     -9.85283        -0.001767      0.000085     -0.010615
     -8.22901     -3.68314     -7.86901         0.000818     -0.000248      0.008715
     -8.22901     -8.11004     -7.86901         0.000722      0.000411      0.008633
     -4.50407     -1.50179     -7.65065         0.005417     -0.018183     -0.022512
     -4.50407     -5.92869     -7.65065         0.005057     -0.020971     -0.022753
     -2.26161     -1.72160    -15.58170         0.005698      0.001380     -0.018211
     -2.26161     -6.14850    -15.58170         0.006228     -0.000018     -0.020280
     -0.92582     -3.67534     -6.61050         0.000802      0.000297     -0.002256
     -0.92582     -8.10224     -6.61050         0.001208      0.000854     -0.000910
     -9.05628     -1.44129     -4.48718         0.003500      0.000362     -0.001220
     -9.05628     -5.86819     -4.48718         0.003780      0.000286     -0.001168
     -5.94450     -3.93505     -2.14013        -0.005781      0.001834      0.019457
     -5.94450     -8.36195     -2.14013        -0.005610      0.002691      0.009353
     -5.23166     -2.73466     -5.24224         0.000184      0.014498      0.006274
     -5.23166     -7.16156     -5.24224        -0.000617      0.017977      0.012200
 -----------------------------------------------------------------------------------
    total drift:                                0.000324     -0.025287     -0.000097
```

## Frequencies at the wave vectors that the supercell holds, in THz

(0.500, 0.000, 0.000): 0.72 0.72 0.83 0.83 0.94 0.94 1.02 1.02 1.11 1.11 1.17 1.17 1.33 1.33 1.36 1.36 1.46 1.46 1.55 1.55 1.72 1.72 1.74 1.74 1.86 1.86 1.93 1.93 1.97 1.97 2.04 2.04 2.13 2.13 2.17 2.17 2.27 2.27 2.34 2.34 2.41 2.41 2.77 2.77 2.86 2.86 2.91 2.91 2.96 2.96 3.10 3.10 3.14 3.14 3.21 3.21 3.53 3.53 3.74 3.74 3.91 3.91 4.05 4.05 4.13 4.13 4.28 4.28 4.59 4.59 4.99 4.99

Further known sources of error: the phonons' missing dipole–dipole term.
